# Thermal expansion and heat capacity: CaAlSClO, polymorph S6

The nominal charges in CaAlSClO are Ca +2, Al +3, S -2, Cl -1 and O -2.

Thermal expansion and heat capacity of polymorph S6, from harmonic phonons in the learned potential
| At 300 K | Value | Error bar | The bar covers |
| --- | --- | --- | --- |
| Volume expansion, first order (10⁻⁶/K) | 30.4 | ±2.0 | supercell, mesh and strain; the two theories |
| Volume expansion, quasi-harmonic over volume (10⁻⁶/K) | 32.2 | ±1.9 | the two theories; the fit's range |
| Grüneisen parameter, αBV/Cv | 0.62 | ±0.04 | supercell, mesh and strain; the two theories |
| Cp (J/(K mol of atoms)) | 20.42 | ±0.02 | supercell, mesh and strain; the expansion's bar |
| Vibrational entropy (J/(K mol of atoms)) | 24.77 | ±0.05 | supercell, mesh and strain |
| Static bulk modulus (GPa) | 33.0 | ±0.1 | supercell, mesh and strain |
| Bulk modulus, quasi-harmonic over volume (GPa) | 31.6 | ±0.5 | the fit's range |
| Cp (J/(g K)) | 0.678 | ±0.001 | supercell, mesh and strain; the expansion's bar |
| Debye temperature of the hot limit, from the mean square frequency (K) | 687 | not calculated | nothing |

Linear expansion of S6 at 300 K, to first order (10⁻⁶/K)
| Run | Along a | Along b | Along c | Least principal value | Middle | Greatest |
| --- | --- | --- | --- | --- | --- | --- |
| Main | 10.3 | 8.8 | 14.4 | 5.3 | 7.6 | 17.5 |
| Repeated with other settings | 8.7 | 9.4 | 17.7 | 1.2 | 3.4 | 25.2 |

Against temperature
| T (K) | Volume expansion, first order (10⁻⁶/K) | Volume expansion, quasi-harmonic over volume (10⁻⁶/K) | Cp, first order (J/(g K)) | Bulk modulus, quasi-harmonic over volume (GPa) |
| --- | --- | --- | --- | --- |
| 100 | 17.9 | 19.4 | 0.353 | 32.0 |
| 200 | 26.7 | 28.4 | 0.572 | 31.8 |
| 300 | 30.4 | 32.2 | 0.678 | 31.6 |
| 400 | 32.3 | 34.2 | 0.735 | 31.4 |
| 600 | 33.9 | 36.2 | 0.790 | 30.9 |
| 900 | 34.8 | 37.5 | 0.822 | 30.2 |

Sources of the error bar on the first-order volume expansion of S6, added in quadrature
| Source | Arithmetic | Change (10⁻⁶/K) |
| --- | --- | --- |
| supercell, mesh and strain | 29.72 − 30.40 | −0.68 |
| the two theories | 32.23 − 30.40 | 1.83 |

Limits and warnings
No bar covers anharmonicity beyond the quasi-harmonic level or the functional's error.
The two runs' linear values differ by over half of their range, so the anisotropy isn't resolved.
For Cl in S6 48% of the rms force isn't harmonic at 600 K, so that element's motion is rough from there.
No separate long-range electric term is added to the phonons, so the splitting of longitudinal from transverse optical modes is missing at Γ and rough near it.
Values above room temperature assume that the phase survives.

Wall time and hardware
The relaxation and the phonons at rest, under strain and at each volume, with their tests, in the learned potential, for S6 (60 atoms in the cell): 58 s on one H100 and 20 CPU cores, both shared with up to five other calculations.
